# A search for the first reaction for S2: HfMo3F22

Its self-consistent runs, the preliminary ones and those for corrections included. Energies and band edges depend on the cutoff and k-points, and different programs and functionals share no zero
| Program | Functional | Cutoff (eV) | Cell | Å³/atom | k-points | Energy (eV) | Pressure (GPa) | Largest force (eV/Å) |
| --- | --- | --- | --- | --- | --- | --- | --- | --- |
| VASP | r2scan+rvv10 (spin) | 500 | Hf4F16 | 11.810 | 11 | −317.80547 |  | 0.0531 |
| VASP | r2scan+rvv10 | 600 | Hf4F16 | 11.557 | 6 | −317.78259 | 0.008 | 0.0222 |
| VASP | r2scan+rvv10 | 600 | Hf4F16 | 11.557 | 32 | −317.78367 | 0.045 | 0.0213 |
| VASP | r2scan+rvv10 (spin) | 500 | Mo4F24 | 13.980 | 8 | −249.80265 |  | 0.0553 |
| VASP | r2scan+rvv10 | 600 | Mo4F24 | 13.336 | 6 | −249.78988 | −0.036 | 0.0077 |
| VASP | r2scan+rvv10 | 600 | Mo4F24 | 13.336 | 16 | −249.79214 | 0.004 | 0.0087 |
| VASP | r2scan+rvv10 (spin) | 500 | Hf6F24 | 12.062 | 8 | −476.41559 |  | 0.1046 |
| VASP | r2scan+rvv10 | 600 | Hf6F24 | 11.857 | 6 | −476.40001 | 0.163 | 0.0254 |
| VASP | r2scan+rvv10 | 600 | Hf6F24 | 11.857 | 21 | −476.40094 | 0.191 | 0.0243 |
| VASP | r2scan+rvv10 (spin) | 500 | Ca10F5 | 28.522 | 6 | −161.09037 |  | 0.1513 |
| VASP | r2scan+rvv10 (spin) | 600 | Ca10F5 | 28.142 | 13 | −161.16098 | 0.001 | 0.0219 |
| VASP | r2scan+rvv10 | 500 | Ca10F5 | 28.142 | 21 | −160.84768 |  | 0.0883 |
| VASP | r2scan+rvv10 (spin) | 500 | Ca10F5 | 28.142 | 21 | −161.13117 |  | 0.0379 |
| VASP | r2scan+rvv10 (spin) | 600 | Ca10F5 | 28.142 | 36 | −161.15311 | −0.013 | 0.0388 |
| VASP | r2scan+rvv10 (spin) | 500 | Ca2F6 | 11.819 | 18 | −65.28829 |  | 0.0969 |
| VASP | r2scan+rvv10 (spin) | 600 | Ca2F6 | 11.754 | 32 | −65.27925 | −0.020 | 0.0066 |
| VASP | r2scan+rvv10 | 500 | Ca2F6 | 11.754 | 48 | −65.31796 |  | 0.0133 |
| VASP | r2scan+rvv10 (spin) | 500 | Ca2F6 | 11.754 | 48 | −65.28390 |  | 0.0110 |
| VASP | r2scan+rvv10 (spin) | 500 | Ca2F6 | 11.754 | 48 | −65.28541 |  | 0.0081 |
| VASP | r2scan+rvv10 (spin) | 500 | Ca2F6 | 11.754 | 48 | −65.31796 |  | 0.0141 |
| VASP | r2scan+rvv10 (spin) | 500 | Ca4F12 | 11.754 | 42 | −130.63603 |  | 0.0121 |
| VASP | r2scan+rvv10 (spin) | 500 | Ca2F6 | 11.754 | 53 | −65.28646 |  | 0.0108 |
| VASP | r2scan+rvv10 (spin) | 500 | Ca4F12 | 11.754 | 28 | −130.64431 |  | 0.0169 |
| VASP | r2scan+rvv10 | 600 | Ca2F6 | 11.754 | 138 | −65.28955 | −0.586 | 0.0094 |
| VASP | r2scan+rvv10 (spin) | 500 | Ca1F2 | 13.533 | 10 | −30.16720 |  | 0.0000 |
| VASP | r2scan+rvv10 | 600 | Ca1F2 | 13.219 | 8 | −30.17696 | 0.033 | 0.0000 |
| VASP | r2scan+rvv10 | 600 | Ca1F2 | 13.219 | 29 | −30.17706 | 0.017 | 0.0000 |
| VASP | r2scan+rvv10 (spin) | 500 | Ca4F8 | 12.305 | 12 | −120.42224 |  | 0.0464 |
| VASP | r2scan+rvv10 | 600 | Ca4F8 | 12.062 | 10 | −120.42164 | −0.067 | 0.0078 |
| VASP | r2scan+rvv10 | 600 | Ca4F8 | 12.062 | 36 | −120.42181 | −0.010 | 0.0057 |
| VASP | r2scan+rvv10 (spin) | 500 | Ca2F4 | 15.940 | 12 | −59.77253 |  | 0.0643 |
| VASP | r2scan+rvv10 | 600 | Ca2F4 | 15.615 | 9 | −59.76114 | 0.026 | 0.0021 |
| VASP | r2scan+rvv10 | 600 | Ca2F4 | 15.615 | 33 | −59.76117 | 0.016 | 0.0021 |
| VASP | r2scan+rvv10 (spin) | 500 | Ca10Hf6F44 | 12.084 | 5 | −780.79768 |  | 0.1233 |
| VASP | r2scan+rvv10 | 600 | Ca10Hf6F44 | 11.862 | 5 | −780.76012 | 0.066 | 0.0195 |
| VASP | r2scan+rvv10 | 600 | Ca10Hf6F44 | 11.862 | 12 | −780.75997 | 0.034 | 0.0203 |
